# A search for the full decomposition for F1-1: Cs8Na8LiGaCuAgCl20

Its self-consistent runs, the preliminary ones and those for corrections included. Energies and band edges depend on the cutoff and k-points, and different programs and functionals share no zero
| Program | Functional | Cutoff (eV) | Cell | Å³/atom | k-points | Energy (eV) | Pressure (GPa) | Largest force (eV/Å) |
| --- | --- | --- | --- | --- | --- | --- | --- | --- |
| VASP | r2scan+rvv10 (spin) | 500 | Cs1Cl1 | 35.569 | 10 | −36.63192 |  | 0.0000 |
| VASP | r2scan+rvv10 | 600 | Cs1Cl1 | 34.076 | 8 | −36.64031 | 0.041 | 0.0000 |
| VASP | r2scan+rvv10 | 600 | Cs1Cl1 | 34.076 | 20 | −36.64027 | 0.075 | 0.0000 |
| VASP | r2scan+rvv10 (spin) | 500 | Na1Cl1 | 21.943 | 10 | −13.30872 |  | 0.0000 |
| VASP | r2scan+rvv10 | 600 | Na1Cl1 | 21.407 | 8 | −13.31157 | 0.001 | 0.0000 |
| VASP | r2scan+rvv10 | 600 | Na1Cl1 | 21.407 | 22 | −13.31332 | 0.087 | 0.0000 |
| VASP | r2scan+rvv10 (spin) | 500 | Cs4Ga4Cl16 | 33.200 | 5 | −284.42025 |  | 0.0176 |
| VASP | r2scan+rvv10 | 600 | Cs4Ga4Cl16 | 31.429 | 5 | −284.55885 | −0.006 | 0.0073 |
| VASP | r2scan+rvv10 | 600 | Cs4Ga4Cl16 | 31.429 | 12 | −284.55941 | 0.045 | 0.0069 |
| VASP | r2scan+rvv10 (spin) | 500 | Cs3Li2Cl5 | 29.468 | 11 | −137.96952 |  | 0.0255 |
| VASP | r2scan+rvv10 | 600 | Cs3Li2Cl5 | 28.452 | 7 | −138.00820 | 0.024 | 0.0120 |
| VASP | r2scan+rvv10 | 600 | Cs3Li2Cl5 | 28.452 | 31 | −138.00931 | 0.047 | 0.0098 |
| VASP | r2scan+rvv10 (spin) | 500 | Na2Ag4 | 20.556 | 8 | −81.76890 |  | 0.0000 |
| VASP | r2scan+rvv10 | 600 | Na2Ag4 | 20.365 | 8 | −81.84674 | −0.015 | 0.0000 |
| VASP | r2scan+rvv10 (spin) | 500 | Na2Ag4 | 20.365 | 16 | −81.82193 |  | 0.0000 |
| VASP | r2scan+rvv10 | 500 | Na2Ag4 | 20.365 | 16 | −81.82193 |  | 0.0000 |
| VASP | r2scan+rvv10 | 600 | Na2Ag4 | 20.365 | 20 | −81.87826 | −0.249 | 0.0000 |
| VASP | r2scan+rvv10 (spin) | 500 | Na2Cs6 | 90.679 | 4 | −163.98335 |  | 0.0067 |
| VASP | r2scan+rvv10 | 600 | Na2Cs6 | 87.177 | 6 | −163.98756 | 0.001 | 0.0008 |
| VASP | r2scan+rvv10 | 600 | Na2Cs6 | 87.177 | 12 | −163.95962 | 0.009 | 0.0019 |
| VASP | r2scan+rvv10 (spin) | 500 | Ga1Cu5 | 11.941 | 12 | −64.12941 |  | 0.0009 |
| VASP | r2scan+rvv10 | 600 | Ga1Cu5 | 11.731 | 15 | −64.17607 | 0.127 | 0.0007 |
| VASP | r2scan+rvv10 (spin) | 500 | Ga1Cu5 | 11.731 | 40 | −64.24060 |  | 0.0951 |
| VASP | r2scan+rvv10 | 500 | Ga1Cu5 | 11.731 | 40 | −64.24058 |  | 0.0953 |
| VASP | r2scan+rvv10 | 600 | Ga1Cu5 | 11.731 | 72 | −64.19735 | −0.143 | 0.0882 |
| VASP | r2scan+rvv10 (spin) | 500 | Ga2Cu6 | 12.082 | 12 | −86.15784 |  | 0.0960 |
| VASP | r2scan+rvv10 | 600 | Ga2Cu6 | 11.955 | 15 | −86.08307 | 0.116 | 0.0033 |
| VASP | r2scan+rvv10 (spin) | 500 | Ga2Cu6 | 11.955 | 35 | −86.12575 |  | 0.0041 |
| VASP | r2scan+rvv10 | 500 | Ga2Cu6 | 11.955 | 35 | −86.12575 |  | 0.0030 |
| VASP | r2scan+rvv10 | 600 | Ga2Cu6 | 11.955 | 60 | −86.16151 | 0.212 | 0.0061 |
| VASP | r2scan+rvv10 (spin) | 500 | Ag1Ga3Li4 | 14.848 | 9 | −70.73863 |  | 0.1840 |
| VASP | r2scan+rvv10 | 600 | Ag1Ga3Li4 | 14.790 | 15 | −70.65952 | 0.124 | 0.0367 |
| VASP | r2scan+rvv10 | 600 | Ag1Ga3Li4 | 14.790 | 50 | −70.73717 | −0.248 | 0.0410 |
| VASP | r2scan+rvv10 | 600 | Ag1Ga3Li4 | 14.719 | 50 | −70.79681 | 0.045 | 0.0062 |
| VASP | r2scan+rvv10 (spin) | 500 | Cs12Na9 | 78.886 | 2 | −343.85060 |  | 0.0409 |
| VASP | r2scan+rvv10 (spin) | 500 | Na14Cs12 | 65.944 | 3 | −360.16605 |  | 0.0720 |
| VASP | r2scan+rvv10 (spin) | 600 | Na14Cs12 | 66.723 | 3 | −360.19067 | −0.002 | 0.0046 |
| VASP | r2scan+rvv10 | 500 | Na14Cs12 | 66.723 | 8 | −360.37227 |  | 0.0190 |
| VASP | r2scan+rvv10 (spin) | 500 | Na14Cs12 | 66.723 | 8 | −360.39005 |  | 0.0128 |
| VASP | r2scan+rvv10 (spin) | 500 | Ga1Cu18 | 11.629 | 6 | −201.22770 |  | 0.0593 |
| VASP | r2scan+rvv10 | 600 | Ga1Cu18 | 11.425 | 10 | −201.45563 | 0.137 | 0.0044 |
| VASP | r2scan+rvv10 (spin) | 500 | Ga1Cu18 | 11.425 | 23 | −201.40457 |  | 0.0265 |
| VASP | r2scan+rvv10 | 500 | Ga1Cu18 | 11.425 | 23 | −201.40456 |  | 0.0256 |
| VASP | r2scan+rvv10 | 600 | Ga1Cu18 | 11.425 | 44 | −201.24584 | 0.056 | 0.0205 |
| VASP | r2scan+rvv10 (spin) | 500 | Li3Ga2Ag2 | 15.229 | 8 | −73.61265 |  | 0.1577 |
| VASP | r2scan+rvv10 | 600 | Li3Ga2Ag2 | 15.049 | 16 | −73.56260 | 0.040 | 0.0153 |
| VASP | r2scan+rvv10 | 600 | Li3Ga2Ag2 | 15.049 | 58 | −73.60020 | −0.151 | 0.0777 |
| VASP | r2scan+rvv10 (spin) | 500 | Na2Ag3Ga1 | 19.799 | 10 | −74.40108 |  | 0.0060 |
| VASP | r2scan+rvv10 | 600 | Na2Ag3Ga1 | 19.627 | 13 | −74.15677 | −0.012 | 0.0018 |
| VASP | r2scan+rvv10 (spin) | 500 | Na2Ag3Ga1 | 19.627 | 32 | −74.34846 |  | 0.0049 |
| VASP | r2scan+rvv10 | 500 | Na2Ag3Ga1 | 19.627 | 32 | −74.34845 |  | 0.0050 |
| VASP | r2scan+rvv10 | 600 | Na2Ag3Ga1 | 19.627 | 58 | −74.43747 | −0.104 | 0.0051 |
| VASP | r2scan+rvv10 (spin) | 500 | Cs14Na6 | 89.595 | 4 | −386.92637 |  | 0.0234 |
| VASP | r2scan+rvv10 (spin) | 600 | Cs14Na6 | 89.414 | 4 | −386.86981 | 0.004 | 0.0027 |
| VASP | r2scan+rvv10 | 500 | Cs14Na6 | 89.414 | 6 | −386.64656 |  | 0.0175 |
| VASP | r2scan+rvv10 (spin) | 500 | Cs14Na6 | 89.414 | 6 | −386.86259 |  | 0.0040 |
| VASP | r2scan+rvv10 (spin) | 600 | Cs14Na6 | 89.414 | 9 | −386.87523 | 0.009 | 0.0037 |
| VASP | r2scan+rvv10 (spin) | 500 | Cs4Na8 | 56.581 | 6 | −131.14431 |  | 0.0373 |
| VASP | r2scan+rvv10 (spin) | 600 | Cs4Na8 | 57.018 | 6 | −131.27319 | −0.005 | 0.0018 |
| VASP | r2scan+rvv10 (spin) | 600 | Cs4Na8 | 56.972 | 6 | −131.27308 | 0.004 | 0.0024 |
| VASP | r2scan+rvv10 | 500 | Cs4Na8 | 56.972 | 10 | −131.19115 |  | 0.0177 |
| VASP | r2scan+rvv10 (spin) | 500 | Cs4Na8 | 56.972 | 10 | −131.19124 |  | 0.0177 |
| VASP | r2scan+rvv10 (spin) | 600 | Cs4Na8 | 56.972 | 12 | −131.18351 | 0.000 | 0.0299 |
| VASP | r2scan+rvv10 | 600 | Cs4Na8 | 56.844 | 12 | −131.27969 | −0.001 | 0.0012 |
| VASP | r2scan+rvv10 (spin) | 500 | Ga4Cu16 | 12.005 | 8 | −214.29096 |  | 0.1214 |
| VASP | r2scan+rvv10 | 600 | Ga4Cu16 | 11.866 | 13 | −214.43578 | 0.076 | 0.0009 |
| VASP | r2scan+rvv10 (spin) | 500 | Ga4Cu16 | 11.866 | 27 | −214.58461 |  | 0.0738 |
| VASP | r2scan+rvv10 | 500 | Ga4Cu16 | 11.866 | 27 | −214.58456 |  | 0.0735 |
| VASP | r2scan+rvv10 | 600 | Ga4Cu16 | 11.866 | 48 | −214.48469 | −0.479 | 0.0456 |
| VASP | r2scan+rvv10 | 600 | Ga4Cu16 | 11.839 | 48 | −214.53940 | −0.016 | 0.0022 |
| VASP | r2scan+rvv10 (spin) | 500 | Cs5Na4 | 77.668 | 6 | −144.15423 |  | 0.0705 |
| VASP | r2scan+rvv10 (spin) | 600 | Cs5Na4 | 78.300 | 6 | −144.17170 | −0.003 | 0.0104 |
| VASP | r2scan+rvv10 | 500 | Cs5Na4 | 78.300 | 18 | −144.15867 |  | 0.0133 |
| VASP | r2scan+rvv10 (spin) | 500 | Cs5Na4 | 78.300 | 18 | −144.19995 |  | 0.0138 |
| VASP | r2scan+rvv10 (spin) | 600 | Cs5Na4 | 78.300 | 23 | −144.18506 | −0.008 | 0.0217 |
| VASP | r2scan+rvv10 (spin) | 500 | Cu5Ga2Li1 | 12.193 | 15 | −80.01572 |  | 0.1016 |
| VASP | r2scan+rvv10 | 600 | Cu5Ga2Li1 | 12.020 | 16 | −79.91915 | 0.192 | 0.0013 |
| VASP | r2scan+rvv10 (spin) | 500 | Cu5Ga2Li1 | 12.020 | 39 | −79.92723 |  | 0.0190 |
| VASP | r2scan+rvv10 | 500 | Cu5Ga2Li1 | 12.020 | 39 | −79.92723 |  | 0.0191 |
| VASP | r2scan+rvv10 | 600 | Cu5Ga2Li1 | 12.020 | 60 | −79.88741 | 0.387 | 0.0012 |
| VASP | r2scan+rvv10 (spin) | 500 | Li11Ga12 | 14.958 | 8 | −185.21672 |  | 0.1578 |
| VASP | r2scan+rvv10 | 600 | Li11Ga12 | 14.833 | 10 | −185.18425 | 0.150 | 0.0172 |
| VASP | r2scan+rvv10 | 600 | Li11Ga12 | 14.833 | 45 | −185.17066 | 0.184 | 0.0336 |
| VASP | r2scan+rvv10 (spin) | 500 | Li6Ga4Cu2 | 13.591 | 9 | −92.96044 |  | 0.0271 |
| VASP | r2scan+rvv10 | 600 | Li6Ga4Cu2 | 13.577 | 12 | −92.99661 | −0.041 | 0.0231 |
| VASP | r2scan+rvv10 | 600 | Li6Ga4Cu2 | 13.577 | 48 | −93.07278 | −0.298 | 0.1263 |
| VASP | r2scan+rvv10 (spin) | 500 | Na1Cs4 | 97.651 | 6 | −108.27308 |  | 0.0783 |
| VASP | r2scan+rvv10 | 600 | Na1Cs4 | 98.594 | 6 | −108.29019 | 0.000 | 0.0011 |
| VASP | r2scan+rvv10 | 600 | Na1Cs4 | 98.594 | 21 | −108.22651 | −0.019 | 0.0450 |
| VASP | r2scan+rvv10 (spin) | 500 | Li5Ga4 | 14.825 | 12 | −67.37094 |  | 0.0476 |
| VASP | r2scan+rvv10 | 600 | Li5Ga4 | 14.632 | 12 | −67.39527 | 0.007 | 0.0255 |
| VASP | r2scan+rvv10 | 600 | Li5Ga4 | 14.632 | 50 | −67.52835 | −0.020 | 0.0459 |
| VASP | r2scan+rvv10 (spin) | 500 | Na12Ga8Ag4 | 23.092 | 3 | −204.69686 |  | 0.0633 |
| VASP | r2scan+rvv10 (spin) | 600 | Na12Ga8Ag4 | 22.475 | 3 | −205.30687 | 0.017 | 0.0033 |
| VASP | r2scan+rvv10 | 500 | Na12Ga8Ag4 | 22.475 | 8 | −205.18665 |  | 0.0214 |
| VASP | r2scan+rvv10 (spin) | 500 | Na12Ga8Ag4 | 22.475 | 8 | −205.18794 |  | 0.0213 |
| VASP | r2scan+rvv10 (spin) | 600 | Na12Ga8Ag4 | 22.475 | 10 | −205.34647 | 0.162 | 0.0774 |
| VASP | r2scan+rvv10 (spin) | 500 | Li1Ga1Cu2 | 12.401 | 10 | −36.85757 |  | 0.0000 |
| VASP | r2scan+rvv10 | 600 | Li1Ga1Cu2 | 12.186 | 16 | −36.85243 | 0.046 | 0.0000 |
| VASP | r2scan+rvv10 (spin) | 500 | Li1Ga1Cu2 | 12.186 | 29 | −36.91801 |  | 0.0000 |
| VASP | r2scan+rvv10 | 500 | Li1Ga1Cu2 | 12.186 | 29 | −36.91802 |  | 0.0000 |
| VASP | r2scan+rvv10 | 600 | Li1Ga1Cu2 | 12.186 | 84 | −36.89067 | −0.035 | 0.0000 |
| VASP | r2scan+rvv10 (spin) | 500 | Cs5Na1 | 99.278 | 6 | −134.48351 |  | 0.0125 |
| VASP | r2scan+rvv10 | 600 | Cs5Na1 | 100.576 | 6 | −134.48692 | 0.006 | 0.0024 |
| VASP | r2scan+rvv10 | 600 | Cs5Na1 | 100.576 | 16 | −134.47672 | 0.027 | 0.0175 |
| VASP | r2scan+rvv10 (spin) | 500 | Ga1Cu15 | 11.650 | 9 | −169.51603 |  | 0.0997 |
| VASP | r2scan+rvv10 | 600 | Ga1Cu15 | 11.460 | 10 | −169.47920 | 0.066 | 0.0059 |
| VASP | r2scan+rvv10 (spin) | 500 | Ga1Cu15 | 11.460 | 26 | −169.77670 |  | 0.0350 |
| VASP | r2scan+rvv10 | 500 | Ga1Cu15 | 11.460 | 26 | −169.77668 |  | 0.0341 |
| VASP | r2scan+rvv10 | 600 | Ga1Cu15 | 11.460 | 40 | −169.63618 | −0.316 | 0.0371 |
